# Inelastic neutron scattering: Ag4B2OF8, polymorph S2

The nominal charges in Ag4B2OF8 are Ag +1, B +3, O -2 and F -1.

Inelastic neutron scattering of polymorph S2: peaks of a powder's coherent one-phonon spectrum at 20 K, from the learned potential's phonons, averaged over Q from 2 to 10 1/Å
A peak is a bin, 1.31 meV wide, that stands over three combined standard errors above the dip between it and any higher one. The search starts after the first bin that lies wholly above 0.1 THz, and at most the ten highest are listed.
| Energy (meV) | THz | S (fm² per meV and atom) | Standard error of S over ten batches of directions |
| --- | --- | --- | --- |
| 4.6 | 1.11 | 0.2642 | ±0.0043 |
| 8.5 | 2.05 | 0.2079 | ±0.0025 |
| 12.4 | 3.00 | 0.1973 | ±0.0020 |
| 28.1 | 6.79 | 0.0402 | ±0.0011 |
| 30.7 | 7.43 | 0.0319 | ±0.0008 |
| 39.9 | 9.64 | 0.0343 | ±0.0007 |
| 45.1 | 10.90 | 0.0233 | ±0.0006 |
| 66.0 | 15.96 | 0.0413 | ±0.0005 |
| 68.6 | 16.59 | 0.0411 | ±0.0009 |
| 97.4 | 23.54 | 0.0404 | ±0.0004 |

Limits and warnings
The bars cover the sampling alone. Incoherent scattering, absorption, scattering by several phonons and the modes' widths are left out, as is which Q and E an instrument can reach.
In S2 55% of the rms force at 600 K isn't harmonic, so its values at that temperature and above are rough.
For Ag in S2 45% of the rms force isn't harmonic at 300 K, so that element's motion is rough from there.
No separate long-range electric term is added to the phonons, so the splitting of longitudinal from transverse optical modes is missing at Γ and rough near it.
Neutrons are strongly absorbed by natural B, and that absorption is left out.

Wall time and hardware
The phonons, the pair distributions and the neutron spectra together, in the learned potential, for S2 (60 atoms in the cell): 139 s on one H100 and 20 CPU cores, both shared with up to five other calculations.
